# The filling of voids for S267: BaEuZnBr6

Its self-consistent runs, the preliminary ones and those for corrections included. Energies and band edges depend on the cutoff and k-points, and different programs and functionals share no zero
| Program | Functional | Cutoff (eV) | Cell | Å³/atom | k-points | Energy (eV) | Pressure (GPa) | Largest force (eV/Å) |
| --- | --- | --- | --- | --- | --- | --- | --- | --- |
| VASP | r2scan+rvv10 (spin) | 600 | Ba2Eu2Zn2Br12 | 32.802 | 7 | −341.33076 | 0.006 | 0.0041 |
| VASP | r2scan+rvv10 (spin) | 600 | Ba2Eu2Zn2Br12 | 32.802 | 28 | −341.33160 | −0.010 | 0.0041 |
| VASP | r2scan+rvv10 (spin) | 500 | Ba2Eu2Zn2Br12H1 | 31.201 | 7 | −343.72537 |  | 0.4758 |
| VASP | r2scan+rvv10 (spin) | 600 | Ba2Eu2Zn2Br12H1 | 30.757 | 10 | −343.85214 | −0.020 | 0.0170 |
| VASP | r2scan+rvv10 (spin) | 500 | Ba2Eu2Zn2Br12H1 | 32.179 | 7 | −343.31111 |  | 0.6751 |
| VASP | r2scan+rvv10 (spin) | 600 | Ba2Eu2Zn2Br12H1 | 31.014 | 10 | −343.56220 | −0.002 | 0.0305 |
| VASP | r2scan+rvv10 (spin) | 500 | Ba2Eu2Zn2Br12H1 | 30.757 | 7 | −343.81346 |  | 0.0242 |
| VASP | r2scan+rvv10 (spin) | 600 | Ba2Eu2Zn2Br12H1 | 30.732 | 21 | −343.85255 | 0.036 | 0.0031 |
| VASP | r2scan+rvv10 (spin) | 500 | Ba2Eu2Zn2Br12H1 | 30.732 | 18 | −343.80418 |  | 0.0237 |
| VASP | r2scan+rvv10 (spin) | 500 | Ba2Eu2Zn2Br12H1 | 30.732 | 18 | −343.79753 |  | 0.0359 |
| VASP | r2scan+rvv10 (spin) | 500 | Ba4Eu4Zn4Br24H2 | 30.732 | 10 | −687.62648 |  | 0.0171 |
| VASP | r2scan+rvv10 (spin) | 500 | Ba2Eu2Zn2Br12H1 | 30.732 | 19 | −343.81404 |  | 0.0221 |
| VASP | r2scan+rvv10 (spin) | 500 | Ba4Eu4Zn4Br24H2 | 30.732 | 10 | −687.60921 |  | 0.0196 |
| VASP | r2scan+rvv10 (spin) | 500 | Ba4Eu4Zn4Br24H2 | 30.732 | 10 | −687.60801 |  | 0.0225 |
| VASP | r2scan+rvv10 (spin) | 600 | Ba2Eu2Zn2Br12H1 | 30.732 | 52 | −343.84214 | 0.027 | 0.0142 |
| VASP | r2scan+rvv10 (spin) | 600 | Ba2Eu2Zn2Br12H1 | 30.732 | 52 | −343.85053 | 0.034 | 0.0211 |
| VASP | r2scan+rvv10 (spin) | 500 | H2 | 11.780 | 30 | −6.81535 |  | 0.0908 |
| VASP | r2scan+rvv10 | 600 | H2 | 12.342 | 18 | −6.82594 | −0.005 | 0.0026 |
| VASP | r2scan+rvv10 | 600 | H2 | 92.853 | 18 | −6.81724 | 0.263 | 0.1970 |
| VASP | r2scan+rvv10 | 600 | H2 | 10.101 | 6 | −6.82785 | 0.044 | 0.0342 |
| VASP | r2scan+rvv10 | 600 | H2 | 13.250 | 22 | −6.82557 | −0.003 | 0.0006 |
| VASP | r2scan+rvv10 | 600 | H2 | 12.751 | 18 | −6.82581 | 0.001 | 0.0002 |
| VASP | r2scan+rvv10 | 600 | H2 | 12.751 | 75 | −6.82582 | −0.203 | 0.0001 |
| VASP | r2scan+rvv10 (spin) | 500 | Ba4Br8 | 34.482 | 6 | −244.60674 |  | 0.0300 |
| VASP | r2scan+rvv10 | 600 | Ba4Br8 | 33.642 | 6 | −244.63728 | 0.013 | 0.0061 |
| VASP | r2scan+rvv10 | 600 | Ba4Br8 | 33.642 | 16 | −244.64336 | 0.026 | 0.0075 |
| VASP | r2scan+rvv10 (spin) | 500 | Eu8Br16 | 32.892 | 5 | −575.89400 |  | 0.0351 |
| VASP | r2scan+rvv10 (spin) | 600 | Eu8Br16 | 31.747 | 5 | −576.12667 | 0.029 | 0.0188 |
| VASP | r2scan+rvv10 (spin) | 500 | Eu8Br16 | 31.747 | 5 | −575.94021 |  | 0.0166 |
| VASP | r2scan+rvv10 (spin) | 500 | Eu8Br16 | 31.747 | 5 | −575.97480 |  | 0.0175 |
| VASP | r2scan+rvv10 (spin) | 500 | Eu8Br16 | 31.747 | 5 | −575.94201 |  | 0.0179 |
| VASP | r2scan+rvv10 (spin) | 500 | Eu8Br16 | 31.747 | 5 | −575.94443 |  | 0.0177 |
| VASP | r2scan+rvv10 (spin) | 500 | Eu8Br16 | 31.747 | 5 | −575.94286 |  | 0.0166 |
| VASP | r2scan+rvv10 (spin) | 600 | Eu8Br16 | 31.747 | 12 | −576.12794 | −0.003 | 0.0186 |
| VASP | r2scan+rvv10 (spin) | 500 | Zn16Br32 | 32.265 | 3 | −602.11630 |  | 0.0382 |
| VASP | r2scan+rvv10 | 600 | Zn16Br32 | 28.882 | 3 | −602.57816 | −0.003 | 0.0070 |
| VASP | r2scan+rvv10 | 600 | Zn16Br32 | 28.882 | 5 | −602.65018 | −0.055 | 0.0078 |
| VASP | r2scan+rvv10 (spin) | 500 | H4 | 16.113 | 15 | −13.61795 |  | 0.0800 |
| VASP | r2scan+rvv10 | 600 | H4 | 82.450 | 12 | −13.63370 | 0.179 | 0.0943 |
| VASP | r2scan+rvv10 (spin) | 500 | Eu4Br8 | 33.642 | 8 | −287.90080 |  | 0.0556 |
| VASP | r2scan+rvv10 (spin) | 600 | Eu4Br8 | 31.947 | 6 | −288.04543 | 0.006 | 0.0074 |
| VASP | r2scan+rvv10 (spin) | 500 | Eu4Br8 | 31.947 | 8 | −287.95705 |  | 0.0110 |
| VASP | r2scan+rvv10 (spin) | 500 | Eu4Br8 | 31.947 | 8 | −287.97253 |  | 0.0063 |
| VASP | r2scan+rvv10 (spin) | 500 | Eu4Br8 | 31.947 | 8 | −287.95736 |  | 0.0059 |
| VASP | r2scan+rvv10 (spin) | 500 | Eu4Br8 | 31.947 | 8 | −287.95658 |  | 0.0110 |
| VASP | r2scan+rvv10 (spin) | 500 | Eu8Br16 | 31.947 | 5 | −575.93609 |  | 0.0099 |
| VASP | r2scan+rvv10 (spin) | 500 | Eu4Br8 | 31.947 | 10 | −287.97307 |  | 0.0067 |
| VASP | r2scan+rvv10 (spin) | 600 | Eu4Br8 | 31.947 | 22 | −288.05189 | −0.028 | 0.0074 |
| VASP | r2scan+rvv10 (spin) | 500 | Ba4Zn4Br16 | 33.444 | 5 | −395.18723 |  | 0.0724 |
| VASP | r2scan+rvv10 | 600 | Ba4Zn4Br16 | 32.466 | 5 | −395.26262 | 0.011 | 0.0147 |
| VASP | r2scan+rvv10 | 600 | Ba4Zn4Br16 | 32.466 | 12 | −395.26318 | 0.044 | 0.0153 |
| VASP | r2scan+rvv10 (spin) | 600 | Ba2Eu2Zn2Br12H1 | 30.732 | 52 | −343.85010 | −0.064 | 0.0100 |
